# HSE06 under pressure for F1-1: KRbTa3AuO9

Its self-consistent runs, the preliminary ones and those for corrections included. Energies and band edges depend on the cutoff and k-points, and different programs and functionals share no zero. A gap that is reported also takes in k-points off these meshes
| Program | Functional | Cutoff (eV) | Cell | Å³/atom | k-points | Energy (eV) | Band edges on its mesh (eV) | Pressure (GPa) | Largest force (eV/Å) |
| --- | --- | --- | --- | --- | --- | --- | --- | --- | --- |
| Our DFT code | r2scan+rvv10 | 500 | Rb4K4Au4Ta12O36 | 15.566 | 26 | −211735.22997 | 7.8693 10.2666 | −0.146 | 0.0011 |
| Our DFT code | r2scan+rvv10 | 500 | Rb4K4Au4Ta12O36 | 15.723 | 26 | −211735.18204 | 7.7531 10.1216 | −1.029 | 0.0011 |
| Our DFT code | r2scan+rvv10 | 500 | Rb4K4Au4Ta12O36 | 15.723 | 26 | −211735.18458 | 7.7392 10.1339 | −1.005 | 0.0010 |
| Our DFT code | r2scan+rvv10 | 500 | Rb4K4Au4Ta12O36 | 15.723 | 26 | −211735.18223 | 7.7493 10.1311 | −1.073 | 0.0016 |
| Our DFT code | r2scan+rvv10 | 500 | Rb4K4Au4Ta12O36 | 15.566 | 26 | −211735.20924 | 7.8714 10.2527 | −0.126 | 0.0019 |
| Our DFT code | r2scan+rvv10 | 500 | Rb4K4Au4Ta12O36 | 15.566 | 26 | −211735.20693 | 7.8513 10.2778 | −0.013 | 0.0010 |
| Our DFT code | r2scan+rvv10 | 500 | Rb4K4Au4Ta12O36 | 15.566 | 26 | −211735.20872 | 7.8904 10.2598 | −0.368 | 0.0006 |
| Our DFT code | r2scan+rvv10 | 500 | Rb4K4Au4Ta12O36 | 15.258 | 26 | −211735.15229 | 8.1500 10.5343 | 1.485 | 0.0010 |
| Our DFT code | r2scan+rvv10 | 500 | Rb4K4Au4Ta12O36 | 15.881 | 26 | −211735.12645 | 7.5987 10.0063 | −1.631 | 0.0014 |
| Our DFT code | hse06 | 500 | Rb4K4Au4Ta12O36 | 15.566 | 6 | −211513.02331 | 7.4471 10.6531 |  |  |
| Our DFT code | r2scan+rvv10 | 500 | Rb4K4Au4Ta12O36 | 15.258 | 7 | −211735.15228 | 8.1490 10.5343 |  |  |
| Our DFT code | r2scan+rvv10 | 500 | Rb4K4Au4Ta12O36 | 15.566 | 7 | −211735.23002 | 7.8679 10.2666 |  |  |
| Our DFT code | r2scan+rvv10 | 500 | Rb4K4Au4Ta12O36 | 15.881 | 7 | −211735.12648 | 7.5968 10.0194 |  |  |
| Our DFT code | hse06 | 500 | Rb4K4Au4Ta12O36 | 15.258 | 6 | −211512.75943 | 7.7481 10.9367 |  |  |
| Our DFT code | hse06 | 500 | Rb4K4Au4Ta12O36 | 15.566 | 6 | −211513.04278 | 7.4664 10.6696 |  |  |
| Our DFT code | hse06 | 500 | Rb4K4Au4Ta12O36 | 15.881 | 6 | −211513.14215 | 7.1946 10.4100 |  |  |
